# Local structure and the atoms' vibrations: La4Pr3Mo4O24, polymorph S60

The nominal charges in La4Pr3Mo4O24 are La +3, Pr +4, Mo +6 and O -2.

Local structure and the atoms' vibrations of polymorph S60: near contacts, from the learned potential's harmonic phonons
| Pair | Contacts in the primitive cell | Mean length (Å) | Static variance (Å²) | Thermal σ² at 20 K (Å²) | At 300 K | Range of lengths (Å) | Range of σ² at 300 K |
| --- | --- | --- | --- | --- | --- | --- | --- |
| O–O | 1 | 1.494 | 0.0000 | 0.0025 | 0.0027 | 1.494 to 1.494 | 0.0027 to 0.0027 |
| Mo–O | 20 | 1.880 | 0.0245 | 0.0022 | 0.0033 | 1.731 to 2.248 | 0.0015 to 0.0104 |
| La–O | 35 | 2.571 | 0.0284 | 0.0043 | 0.0113 | 2.349 to 2.933 | 0.0048 to 0.0348 |
| Pr–O | 23 | 2.434 | 0.0315 | 0.0040 | 0.0093 | 2.161 to 2.836 | 0.0048 to 0.0235 |

The atoms' vibrations in S60, where β is the reduced partition function ratio for a nominal isotope one unit heavier than the element's mean mass
| Element | Kinetic energy at 300 K (meV) | Mean force constant (N/m) | 1000 ln β per mass unit at 300 K | At 600 K |
| --- | --- | --- | --- | --- |
| O | 53.17 | 211 | 32.74 | 9.06 |
| Mo | 47.78 | 799 | 3.59 | 1.00 |
| La | 40.41 | 185 | 0.45 | 0.12 |
| Pr | 40.87 | 241 | 0.57 | 0.15 |

Limits and warnings
The motion is harmonic, so the peaks are symmetric. These values have no error bar of their own.
The potential has no spins, so magnetic order, its heat capacity and its coupling to the lattice are left out.
No separate long-range electric term is added to the phonons, so the splitting of longitudinal from transverse optical modes is missing at Γ and rough near it.

Wall time and hardware
The phonons, the pair distributions and the neutron spectra together, in the learned potential, for S60 (35 atoms in the cell): 74 s on one H100 and 20 CPU cores, both shared with up to five other calculations.
